# Thermal expansion and heat capacity: Sr3V5F26, polymorph S10

The nominal charges in Sr3V5F26 are Sr +2, V +4 and F -1.

Thermal expansion and heat capacity of polymorph S10, from harmonic phonons in the learned potential
| T (K) | Heat capacity at a fixed cell (J/(K mol of atoms)) | Vibrational entropy (J/(K mol of atoms)) |
| --- | --- | --- |
| 50 | 4.87 | 2.80 |
| 100 | 10.49 | 8.01 |
| 150 | 14.33 | 13.04 |
| 200 | 16.99 | 17.55 |
| 250 | 18.88 | 21.55 |
| 300 | 20.24 | 25.12 |
| 350 | 21.22 | 28.32 |
| 400 | 21.94 | 31.20 |
| 450 | 22.48 | 33.82 |
| 500 | 22.89 | 36.21 |
| 600 | 23.46 | 40.44 |
| 700 | 23.83 | 44.08 |
| 800 | 24.08 | 47.28 |
| 900 | 24.25 | 50.13 |
| 1000 | 24.38 | 52.69 |

Limits and warnings
Polymorph S10's thermal expansion couldn't be calculated. To first order, warming to 300 K would strain it by 0.5% in the mean and 3.4% along one direction, and that theory is used only up to 1.7% and 3%. On the 12×6×6 mesh that gives the expansion, which can miss softer modes between its points, its lowest interpolated branch reaches 0.10 THz, and so soft a branch can make the strains from warming far too large.
The potential has no spins, so magnetic order, its heat capacity and its coupling to the lattice are left out.
In S10 50% of the rms force at 600 K isn't harmonic, so its values at that temperature and above are rough.
For Sr in S10 46% of the rms force isn't harmonic at 300 K, so that element's motion is rough from there.
No separate long-range electric term is added to the phonons, so the splitting of longitudinal from transverse optical modes is missing at Γ and rough near it.
Values above room temperature assume that the phase survives.

Wall time and hardware
The relaxation and the phonons at rest, under strain and at each volume, with their tests, in the learned potential, for S10 (34 atoms in the cell): 119 s on one H100 and 20 CPU cores, both shared with up to five other calculations.
